# Thermoelectric transport: Rb3Cu2SeBr3, polymorph S15

The nominal charges in Rb3Cu2SeBr3 are Rb +1, Cu +1, Se -2 and Br -1.

Seebeck coefficient from the bands alone at 300 K, by net doping, for S15 with a gap of 1.97 eV, in μV/K (VASP, r²SCAN without spin–orbit coupling; BoltzTraP2; ± is the largest change with a tenth of the k-points left out)
| State | Carriers | 10¹⁸ per cm³ | 10¹⁹ | 10²⁰ | 10¹⁹, with the rate following the density of states |
| --- | --- | --- | --- | --- | --- |
| S15 | holes | +526 | +327 ± 1 | +125 | +338 |
| S15 | electrons | −386 | −192 ± 1 | −56 | −168 |

No power factor or zT
Neither is given for holes and electrons, since their scattering wasn't calculated.
